# Local structure and the atoms' vibrations: Sr3Y13Al4, polymorph S6

Sr3Y13Al4 is treated as an alloy, with no charges.

Local structure and the atoms' vibrations of polymorph S6: near contacts, from the learned potential's harmonic phonons
| Pair | Contacts in the primitive cell | Mean length (Å) | Static variance (Å²) | Thermal σ² at 20 K (Å²) | At 300 K | Range of lengths (Å) | Range of σ² at 300 K |
| --- | --- | --- | --- | --- | --- | --- | --- |
| Al–Al | 8 | 3.727 | 0.0000 | 0.0083 | 0.0401 | 3.727 to 3.727 | 0.0191 to 0.1103 |
| Sr–Al | 2 | 4.602 | 0.0013 | 0.0066 | 0.0313 | 4.566 to 4.638 | 0.0284 to 0.0343 |
| Y–Al | 64 | 3.130 | 0.0029 | 0.0042 | 0.0114 | 3.065 to 3.292 | 0.0093 to 0.0159 |
| Sr–Sr from 3.73 Å | 20 | 3.968 | 0.0498 | 0.0044 | 0.0236 | 3.727 to 4.335 | 0.0151 to 0.0324 |
| Sr–Sr from 4.74 Å | 2 | 4.739 | 0.0000 | 0.0064 | 0.0460 | 4.738 to 4.739 | 0.0460 to 0.0460 |
| Sr–Y | 26 | 3.941 | 0.0233 | 0.0043 | 0.0232 | 3.676 to 4.300 | 0.0161 to 0.0323 |
| Y–Y from 3.35 Å | 118 | 3.611 | 0.0164 | 0.0034 | 0.0143 | 3.350 to 3.974 | 0.0094 to 0.0292 |
| Y–Y from 4.37 Å | 4 | 4.376 | 0.0001 | 0.0048 | 0.0315 | 4.365 to 4.394 | 0.0301 to 0.0328 |

The atoms' vibrations in S6, where β is the reduced partition function ratio for a nominal isotope one unit heavier than the element's mean mass
| Element | Kinetic energy at 300 K (meV) | Mean force constant (N/m) | 1000 ln β per mass unit at 300 K | At 600 K |
| --- | --- | --- | --- | --- |
| Al | 42.20 | 75 | 4.74 | 1.20 |
| Sr | 39.34 | 39 | 0.25 | 0.06 |
| Y | 39.83 | 75 | 0.45 | 0.11 |

Limits and warnings
The motion is harmonic, so the peaks are symmetric. These values have no error bar of their own. In a shaken cell the potential's harmonic forces are 0.98 times r²SCAN+rVV10's, and σ² goes as the inverse square root of that ratio when cold and as its inverse when hot.
A shell ends at the widest gap in its distances that begins within 1.35 times the shortest. For loose contacts a small change of structure can move that end far, so their counts and means can't be compared between polymorphs. The Al–Al contacts stop at 3.727 Å, and the next is at 4.920 Å. The Sr–Al contacts stop at 4.638 Å, and the next is at 5.894 Å.

Wall time and hardware
The phonons, the pair distributions and the neutron spectra together, in the learned potential, for S6 (40 atoms in the cell): 29 s on one H100 and 20 CPU cores, both shared with up to five other calculations.
